# Phonons of TlBr in DFT: ScTl8FeBr12Cl2

Calculated with VASP (r²SCAN+rVV10) and phonopy.

## The displacements

| Run | Atom | Displacement (Å) | Energy above the undisplaced cell (meV) | Restoring force over displacement (eV/Å²) | Electronic steps |
| --- | --- | --- | --- | --- | --- |
| 1 | Br 1 | 0.0141 0.0141 0.0000 | 0.33 | 1.626 | 9 |
| 2 | Tl 17 | 0.0141 0.0141 0.0000 | 0.25 | 1.232 | 9 |
| 3 | Br 1 | −0.0141 −0.0141 0.0000 | 0.33 | 1.626 | 9 |
| 4 | Tl 17 | −0.0141 −0.0141 0.0000 | 0.25 | 1.231 | 10 |

## The run that the report quotes

```
DAV:   3    -0.108146176281E+04    0.24282E-01   -0.17049E-01  2568   0.183E+00    0.291E-01
DAV:   4    -0.108146370704E+04   -0.19442E-02   -0.14310E-02  3232   0.414E-01    0.186E-01
DAV:   5    -0.108146415521E+04   -0.44817E-03   -0.11402E-03  3104   0.125E-01    0.253E-02
DAV:   6    -0.108146417322E+04   -0.18002E-04   -0.90624E-05  2832   0.559E-02    0.630E-03
DAV:   7    -0.108146418995E+04   -0.16730E-04   -0.15405E-05  2328   0.151E-02    0.359E-03
DAV:   8    -0.108146419462E+04   -0.46736E-05   -0.98180E-07  1376   0.630E-03    0.717E-04
DAV:   9    -0.108146419451E+04    0.10500E-06   -0.36566E-07  1264   0.461E-03
   1 F= -.10814642E+04 E0= -.10814642E+04  d E =-.228205E-20
```

```
  FREE ENERGIE OF THE ION-ELECTRON SYSTEM (eV)
  ---------------------------------------------------
  free  energy   TOTEN  =     -1081.46419451 eV

  energy  without entropy=    -1081.46419451  energy(sigma->0) =    -1081.46419451
 POSITION                                       TOTAL-FORCE (eV/Angst)
 -----------------------------------------------------------------------------------
      9.90516      1.99235     -5.93461        -0.022998     -0.022998     -0.000000
      5.93461      1.97820      1.97820         0.005447     -0.000632      0.000000
      9.89102      1.97820      1.97820         0.001043      0.001043     -0.000000
     13.84742      1.97820      1.97820         0.005319     -0.000587      0.000000
     17.80383      5.93461      1.97820        -0.000632      0.005447      0.000000
     13.84742      5.93461     -5.93461         0.002373      0.002373     -0.000000
      9.89102      5.93461      1.97820        -0.000587      0.005319      0.000000
     13.84742      5.93461      1.97820        -0.000149     -0.000149     -0.000000
      9.89102      1.97820     -1.97820        -0.000606     -0.000606     -0.000052
     13.84742      1.97820     -1.97820         0.001112     -0.002112      0.001260
      9.89102      1.97820      5.93461        -0.000606     -0.000606      0.000052
      5.93461      1.97820     -1.97820         0.001112     -0.002112     -0.001260
      9.89102      5.93461     -1.97820        -0.002112      0.001112      0.001260
     13.84742      5.93461     -1.97820         0.004096      0.004096      0.000074
     17.80383      5.93461     -1.97820        -0.002112      0.001112     -0.001260
     13.84742      5.93461      5.93461         0.004096      0.004096     -0.000074
      0.00000      0.00000      0.00000         0.001414      0.001414      0.000645
      3.95641      0.00000      0.00000         0.000780      0.000739     -0.000032
      7.91281      0.00000      0.00000        -0.000003     -0.000003      0.001034
     11.86922      0.00000     -0.00000        -0.001037     -0.001060      0.000006
     15.82563      3.95641     -0.00000         0.000739      0.000780     -0.000032
      3.95641      3.95641      0.00000         0.001771      0.001771     -0.001039
      7.91281      3.95641      0.00000        -0.001060     -0.001037      0.000006
     11.86922      3.95641      0.00000        -0.000001     -0.000001     -0.001052
      7.91281      0.00000     -3.95641         0.001414      0.001414     -0.000645
      3.95641      0.00000      3.95641         0.000780      0.000739      0.000032
      7.91281      0.00000      3.95641        -0.000003     -0.000003     -0.001034
      3.95641      0.00000     -3.95641        -0.001037     -0.001060     -0.000006
      7.91281      3.95641     -3.95641         0.000739      0.000780      0.000032
     11.86922      3.95641     -3.95641         0.001771      0.001771      0.001039
      7.91281      3.95641      3.95641        -0.001060     -0.001037     -0.000006
     11.86922      3.95641      3.95641        -0.000001     -0.000001      0.001052
 -----------------------------------------------------------------------------------
    total drift:                                0.000020      0.000020      0.000000
```

## Frequencies at the wave vectors that the supercell holds, in THz

(0.500, 0.000, 0.500): 0.53 1.18 1.18 1.41 2.18 2.18

(0.500, 0.000, 0.000): 0.69 0.69 1.81 1.81 2.01 3.36

(−0.250, 0.250, 0.250): 1.00 1.00 1.43 2.18 2.18 2.53

(0.500, 0.500, 0.500): 1.30 1.30 1.30 2.88 2.88 2.88

Further known sources of error: the phonons' missing dipole–dipole term.
